# Ordering by a cluster expansion and Monte Carlo: K3RbV8Ag3AuO24

DFT here is VASP in r²SCAN+rVV10.

## The cells

The lattice of K3RbV8Ag3AuO24 (F1), in its primitive cell (Å, degrees and fractional coordinates), with the shared sites' fillings K 0.375, Rb 0.125, Ag 0.375, Au 0.125
P1; a 7.448, b 7.471, c 11.444, α 81.9, β 81.4, γ 87.8
O 0.324 0.380 0.996
O 0.658 0.641 0.503
O 0.355 0.348 0.244
O 0.632 0.702 0.249
O 0.250 0.052 0.141
O 0.789 0.953 0.357
O 0.056 0.197 0.400
O 0.971 0.762 0.104
O 0.860 0.425 0.170
O 0.071 0.552 0.353
O 0.437 0.917 0.408
O 0.594 0.167 0.088
O 0.306 0.365 0.505
O 0.684 0.641 0.004
O 0.845 0.399 0.655
O 0.133 0.581 0.831
O 0.243 0.035 0.654
O 0.779 0.954 0.843
O 0.371 0.316 0.750
O 0.639 0.665 0.755
O 0.960 0.739 0.602
O 0.046 0.237 0.900
O 0.435 0.872 0.911
O 0.581 0.138 0.579
K/Rb/Ag/Au 0.297 0.702 0.110
K/Rb/Ag/Au 0.307 0.716 0.629
K/Rb/Ag/Au 0.710 0.289 0.874
V 0.382 0.228 0.118
V 0.629 0.807 0.380
V 0.193 0.366 0.376
V 0.793 0.631 0.133
V 0.376 0.209 0.621
V 0.634 0.789 0.878
V 0.213 0.380 0.869
V 0.782 0.609 0.628
K/Rb/Ag/Au 0.692 0.314 0.371
K/Rb/Ag/Au 0.910 0.100 0.133
K/Rb/Ag/Au 0.903 0.078 0.614
K/Rb/Ag/Au 0.110 0.905 0.876
K/Rb/Ag/Au 0.161 0.842 0.367
The framework's group is C2, but its mean structure, from which this lattice is taken, is too distorted to keep it. So sites which that group would make equivalent are fitted separately, and can come out unequal.

The last line of VASP's OSZICAR on the fine mesh, in eV for the primitive cell
O3, 40 atoms: 1 F= -.49898413E+03 E0= -.49898413E+03  d E =-.209365E-65
O4, 40 atoms: 1 F= -.49866910E+03 E0= -.49866910E+03  d E =-.363919E-39
O5, 40 atoms: 1 F= -.49866896E+03 E0= -.49866896E+03  d E =-.757422E-42
O6, 40 atoms: 1 F= -.49864458E+03 E0= -.49864458E+03  d E =-.141087E-13
O7, 40 atoms: 1 F= -.49861054E+03 E0= -.49861054E+03  d E =-.256262E-38
O8, 40 atoms: 1 F= -.49861039E+03 E0= -.49861039E+03  d E =-.194896E-25
O9, 40 atoms: 1 F= -.49858406E+03 E0= -.49858406E+03  d E =-.324257E-88
F1-13, 40 atoms: 1 F= -.49855071E+03 E0= -.49855071E+03  d E =-.101104E-25
O11, 40 atoms: 1 F= -.49845502E+03 E0= -.49845502E+03  d E =-.168702E-16
O12, 40 atoms: 1 F= -.49834713E+03 E0= -.49834713E+03  d E =-.456217E-12
O13, 40 atoms: 1 F= -.49828115E+03 E0= -.49828115E+03  d E =-.187458E-29
O14, 40 atoms: 1 F= -.49827991E+03 E0= -.49827991E+03  d E =-.173199E-19
O15, 40 atoms: 1 F= -.49820869E+03 E0= -.49820869E+03  d E =-.103073E-64
O16, 40 atoms: 1 F= -.49811992E+03 E0= -.49811992E+03  d E =-.578879E-66
O17, 40 atoms: 1 F= -.49811276E+03 E0= -.49811276E+03  d E =-.325464E-47
O18, 40 atoms: 1 F= -.49810987E+03 E0= -.49810987E+03  d E =-.582810E-34
O19, 40 atoms: 1 F= -.49801755E+03 E0= -.49801755E+03  d E =-.245256E-24
O20, 40 atoms: 1 F= -.49790491E+03 E0= -.49790491E+03  d E =-.170366E-66
O21, 40 atoms: 1 F= -.49776508E+03 E0= -.49776508E+03  d E =-.401906E-93
O22, 40 atoms: 1 F= -.49775874E+03 E0= -.49775874E+03  d E =-.115758E-16
O23, 40 atoms: 1 F= -.49763924E+03 E0= -.49763924E+03  d E =-.511482E-17

Orderings in DFT, in meV per atom from the lowest. Those without an earlier name are named O with their rank
| Ordering | Atoms | Space group | Volume (Å³/atom) | Gap in r²SCAN+rVV10 (eV) | DFT | Predicted with it left out |
| --- | --- | --- | --- | --- | --- | --- |
| F1-1 | 40 | C2 | 14.85 | 2.004 | 0.00 | 2.54 |
| F1-2 | 40 | C2 | 14.84 | 2.001 | 1.63 | 6.03 |
| O3 | 40 | P1 | 14.85 | 2.009 | 3.08 | 5.05 |
| O4 | 40 | C2 | 14.74 | 1.611 | 10.95 | 13.91 |
| O5 | 40 | C2 | 14.74 | 1.617 | 10.96 | 15.31 |
| O6 | 40 | P1 | 14.76 | 1.540 | 11.57 | 11.61 |
| O7 | 40 | P1 | 15.06 | 2.000 | 12.42 | 7.84 |
| O8 | 40 | P1 | 15.08 | 2.017 | 12.42 | 12.21 |
| O9 | 40 | P1 | 14.94 | 2.023 | 13.08 | 16.37 |
| F1-13 | 40 | P1 | 15.00 | 2.012 | 13.91 | 10.43 |
| O11 | 40 | P1 | 15.01 | 2.059 | 16.31 | 9.51 |
| O12 | 40 | P1 | 15.05 | 1.965 | 19.00 | 16.04 |
| O13 | 40 | P1 | 15.14 | 2.070 | 20.65 | 19.48 |
| O14 | 40 | P1 | 15.15 | 2.074 | 20.68 | 26.17 |
| O15 | 40 | P1 | 15.04 | 2.148 | 22.46 | 17.03 |
| O16 | 40 | P1 | 15.12 | 2.104 | 24.68 | 19.30 |
| O17 | 40 | P1 | 15.43 | 1.951 | 24.86 | 30.37 |
| O18 | 40 | P1 | 15.09 | 2.040 | 24.93 | 19.52 |
| O19 | 40 | P1 | 15.54 | 1.952 | 27.24 | 28.99 |
| O20 | 40 | P1 | 15.18 | 1.499 | 30.06 | 25.09 |
| O21 | 40 | P1 | 15.29 | 2.046 | 33.55 | 38.70 |
| O22 | 40 | P1 | 15.51 | 2.112 | 33.71 | 44.50 |
| O23 | 40 | P1 | 15.43 | 2.250 | 36.70 | 35.39 |
| F1-SQS | 40 | P1 | 15.40 | 2.038 | 40.62 | 32.09 |

## The lowest new orderings as DFT relaxed them

O3: a 7.277, b 7.266, c 11.511, α 81.6, β 81.2, γ 85.2
O 0.351 0.353 0.006
O 0.654 0.656 0.490
O 0.352 0.347 0.260
O 0.643 0.685 0.241
O 0.227 0.047 0.163
O 0.794 0.963 0.333
O 0.046 0.203 0.416
O 0.944 0.812 0.074
O 0.916 0.439 0.141
O 0.055 0.575 0.370
O 0.423 0.952 0.385
O 0.597 0.108 0.119
O 0.323 0.354 0.510
O 0.671 0.640 0.988
O 0.875 0.393 0.630
O 0.117 0.585 0.866
O 0.208 0.039 0.669
O 0.792 0.951 0.822
O 0.362 0.326 0.758
O 0.640 0.651 0.742
O 0.965 0.755 0.594
O 0.044 0.219 0.923
O 0.423 0.901 0.881
O 0.578 0.087 0.604
Rb 0.296 0.692 0.108
K 0.312 0.691 0.642
K 0.700 0.294 0.872
V 0.383 0.203 0.141
V 0.628 0.821 0.360
V 0.188 0.370 0.391
V 0.801 0.641 0.110
V 0.370 0.191 0.637
V 0.632 0.796 0.856
V 0.208 0.370 0.890
V 0.796 0.613 0.609
K 0.693 0.319 0.376
Ag 0.917 0.113 0.135
Ag 0.904 0.071 0.611
Ag 0.095 0.911 0.873
Au 0.225 0.777 0.379
Energy 3.08 meV per atom.

O4: a 7.252, b 7.247, c 11.492, α 81.4, β 81.4, γ 85.5
O 0.335 0.362 0.007
O 0.677 0.635 0.489
O 0.377 0.339 0.254
O 0.640 0.666 0.242
O 0.222 0.044 0.169
O 0.798 0.955 0.328
O 0.053 0.229 0.408
O 0.958 0.779 0.080
O 0.901 0.409 0.144
O 0.125 0.597 0.359
O 0.428 0.909 0.390
O 0.592 0.100 0.104
O 0.351 0.355 0.506
O 0.662 0.626 0.994
O 0.926 0.421 0.634
O 0.093 0.574 0.858
O 0.201 0.054 0.665
O 0.773 0.949 0.840
O 0.367 0.325 0.760
O 0.646 0.651 0.743
O 0.948 0.801 0.583
O 0.047 0.203 0.920
O 0.404 0.877 0.889
O 0.581 0.076 0.614
K 0.305 0.697 0.124
Rb 0.307 0.694 0.624
K 0.702 0.300 0.876
V 0.383 0.201 0.136
V 0.634 0.801 0.361
V 0.216 0.382 0.384
V 0.801 0.619 0.113
V 0.376 0.194 0.638
V 0.620 0.786 0.865
V 0.200 0.367 0.888
V 0.807 0.626 0.611
K 0.702 0.301 0.373
Ag 0.911 0.090 0.124
Au 0.890 0.112 0.625
Ag 0.086 0.895 0.871
Ag 0.106 0.916 0.377
Energy 10.95 meV per atom.

O5: a 7.251, b 7.250, c 11.491, α 81.3, β 81.3, γ 85.6
O 0.351 0.355 0.006
O 0.662 0.626 0.494
O 0.367 0.324 0.260
O 0.646 0.650 0.243
O 0.200 0.053 0.166
O 0.771 0.949 0.339
O 0.048 0.201 0.421
O 0.948 0.801 0.083
O 0.926 0.421 0.134
O 0.092 0.572 0.358
O 0.403 0.875 0.389
O 0.581 0.075 0.114
O 0.335 0.362 0.507
O 0.678 0.635 0.989
O 0.901 0.410 0.644
O 0.126 0.598 0.860
O 0.223 0.044 0.669
O 0.800 0.954 0.828
O 0.376 0.340 0.754
O 0.640 0.667 0.741
O 0.957 0.779 0.579
O 0.052 0.230 0.909
O 0.430 0.910 0.890
O 0.592 0.101 0.604
Rb 0.308 0.694 0.124
K 0.305 0.697 0.624
K 0.701 0.299 0.873
V 0.376 0.194 0.138
V 0.619 0.786 0.364
V 0.200 0.366 0.388
V 0.808 0.625 0.111
V 0.383 0.202 0.636
V 0.636 0.801 0.861
V 0.216 0.383 0.885
V 0.800 0.619 0.613
K 0.702 0.300 0.376
Au 0.889 0.113 0.125
Ag 0.912 0.090 0.624
Ag 0.107 0.917 0.878
Ag 0.085 0.894 0.371
Energy 10.96 meV per atom.

O6: a 7.245, b 7.267, c 11.480, α 81.4, β 81.7, γ 85.7
O 0.349 0.363 0.009
O 0.656 0.627 0.494
O 0.363 0.330 0.259
O 0.642 0.658 0.242
O 0.218 0.044 0.161
O 0.765 0.952 0.344
O 0.041 0.210 0.416
O 0.965 0.782 0.088
O 0.907 0.408 0.140
O 0.093 0.580 0.353
O 0.397 0.880 0.389
O 0.594 0.095 0.116
O 0.330 0.364 0.507
O 0.675 0.639 0.992
O 0.904 0.417 0.639
O 0.108 0.585 0.860
O 0.222 0.044 0.669
O 0.807 0.945 0.827
O 0.373 0.342 0.753
O 0.637 0.667 0.741
O 0.951 0.786 0.577
O 0.068 0.212 0.913
O 0.434 0.912 0.892
O 0.590 0.107 0.604
K 0.316 0.694 0.125
K 0.297 0.695 0.624
Rb 0.710 0.299 0.875
V 0.382 0.198 0.138
V 0.613 0.789 0.365
V 0.196 0.373 0.386
V 0.808 0.620 0.114
V 0.380 0.204 0.635
V 0.637 0.800 0.861
V 0.216 0.378 0.885
V 0.797 0.623 0.611
K 0.694 0.303 0.374
Au 0.909 0.092 0.129
Ag 0.911 0.095 0.622
Ag 0.114 0.901 0.878
Ag 0.081 0.901 0.368
Energy 11.57 meV per atom.

O7: a 7.345, b 7.372, c 11.344, α 82.5, β 82.6, γ 85.2
O 0.357 0.387 0.004
O 0.643 0.665 0.492
O 0.350 0.357 0.258
O 0.662 0.679 0.237
O 0.259 0.057 0.139
O 0.791 0.959 0.339
O 0.041 0.210 0.389
O 0.990 0.782 0.090
O 0.928 0.417 0.150
O 0.044 0.578 0.357
O 0.422 0.940 0.365
O 0.615 0.151 0.116
O 0.287 0.354 0.512
O 0.709 0.626 0.992
O 0.827 0.374 0.628
O 0.111 0.597 0.860
O 0.181 0.050 0.689
O 0.783 0.949 0.839
O 0.359 0.336 0.758
O 0.644 0.655 0.746
O 0.979 0.696 0.595
O 0.053 0.236 0.924
O 0.426 0.870 0.907
O 0.532 0.079 0.605
Ag 0.310 0.746 0.104
K 0.316 0.714 0.644
K 0.706 0.297 0.875
V 0.397 0.226 0.132
V 0.631 0.817 0.357
V 0.174 0.375 0.380
V 0.835 0.624 0.117
V 0.340 0.197 0.642
V 0.639 0.785 0.870
V 0.208 0.390 0.889
V 0.786 0.596 0.613
Rb 0.670 0.320 0.378
Ag 0.937 0.097 0.142
K 0.887 0.039 0.592
Ag 0.096 0.921 0.890
Au 0.227 0.767 0.356
Energy 12.42 meV per atom.

O8: a 7.375, b 7.348, c 11.346, α 82.5, β 82.6, γ 85.1
O 0.347 0.359 0.002
O 0.644 0.652 0.491
O 0.336 0.358 0.256
O 0.648 0.715 0.237
O 0.305 0.024 0.153
O 0.790 0.961 0.360
O 0.042 0.211 0.408
O 0.952 0.819 0.060
O 0.923 0.469 0.145
O 0.061 0.580 0.383
O 0.422 0.958 0.391
O 0.627 0.175 0.120
O 0.321 0.339 0.511
O 0.667 0.642 0.991
O 0.851 0.387 0.632
O 0.131 0.575 0.841
O 0.219 0.012 0.659
O 0.767 0.948 0.825
O 0.375 0.293 0.757
O 0.615 0.644 0.745
O 0.945 0.742 0.609
O 0.053 0.219 0.910
O 0.406 0.891 0.889
O 0.584 0.073 0.599
K 0.289 0.686 0.105
Ag 0.256 0.692 0.644
K 0.705 0.295 0.873
V 0.405 0.216 0.136
V 0.626 0.828 0.369
V 0.184 0.371 0.391
V 0.805 0.661 0.108
V 0.377 0.167 0.632
V 0.613 0.793 0.860
V 0.216 0.362 0.878
V 0.776 0.605 0.616
Rb 0.681 0.333 0.371
K 0.962 0.114 0.157
Ag 0.905 0.064 0.606
Ag 0.082 0.906 0.859
Au 0.234 0.775 0.392
Energy 12.42 meV per atom.

O9: a 7.290, b 7.340, c 11.388, α 82.0, β 83.0, γ 85.3
O 0.349 0.393 0.001
O 0.635 0.662 0.488
O 0.331 0.367 0.258
O 0.650 0.684 0.229
O 0.260 0.060 0.140
O 0.791 0.954 0.333
O 0.039 0.207 0.413
O 0.002 0.773 0.107
O 0.926 0.415 0.161
O 0.032 0.580 0.375
O 0.419 0.949 0.362
O 0.610 0.170 0.121
O 0.306 0.359 0.512
O 0.747 0.630 0.981
O 0.857 0.400 0.629
O 0.111 0.569 0.836
O 0.202 0.030 0.656
O 0.762 0.961 0.820
O 0.362 0.293 0.764
O 0.625 0.653 0.745
O 0.945 0.758 0.596
O 0.042 0.228 0.936
O 0.434 0.849 0.927
O 0.565 0.083 0.596
Ag 0.327 0.734 0.123
K 0.300 0.680 0.630
K 0.703 0.302 0.874
V 0.388 0.236 0.134
V 0.624 0.817 0.352
V 0.170 0.378 0.389
V 0.840 0.623 0.120
V 0.361 0.183 0.633
V 0.640 0.781 0.867
V 0.207 0.370 0.886
V 0.778 0.618 0.611
Rb 0.673 0.314 0.373
Ag 0.936 0.095 0.145
Ag 0.889 0.075 0.609
K 0.097 0.901 0.880
Au 0.214 0.777 0.363
Energy 13.08 meV per atom.

O11: a 7.304, b 7.361, c 11.415, α 81.3, β 82.5, γ 85.4
O 0.353 0.386 0.000
O 0.645 0.653 0.487
O 0.332 0.363 0.258
O 0.652 0.681 0.232
O 0.265 0.055 0.143
O 0.791 0.956 0.334
O 0.029 0.215 0.412
O 0.002 0.768 0.106
O 0.920 0.410 0.163
O 0.033 0.584 0.368
O 0.423 0.942 0.366
O 0.614 0.168 0.122
O 0.305 0.364 0.507
O 0.740 0.633 0.984
O 0.877 0.406 0.632
O 0.100 0.560 0.845
O 0.192 0.048 0.658
O 0.755 0.964 0.820
O 0.362 0.303 0.761
O 0.635 0.651 0.746
O 0.941 0.771 0.591
O 0.051 0.214 0.939
O 0.426 0.842 0.922
O 0.558 0.088 0.593
Ag 0.325 0.734 0.120
Rb 0.302 0.692 0.631
K 0.712 0.304 0.876
V 0.392 0.232 0.135
V 0.629 0.813 0.354
V 0.167 0.381 0.386
V 0.838 0.620 0.122
V 0.357 0.194 0.631
V 0.638 0.780 0.867
V 0.208 0.364 0.888
V 0.786 0.619 0.610
K 0.668 0.307 0.369
Ag 0.941 0.090 0.148
Ag 0.881 0.085 0.609
K 0.089 0.895 0.878
Au 0.218 0.776 0.360
Energy 16.31 meV per atom.

O12: a 7.346, b 7.356, c 11.354, α 82.7, β 83.4, γ 84.0
O 0.357 0.359 0.998
O 0.649 0.640 0.491
O 0.317 0.349 0.254
O 0.649 0.709 0.240
O 0.367 0.014 0.138
O 0.777 0.961 0.368
O 0.025 0.217 0.411
O 0.938 0.827 0.058
O 0.936 0.478 0.141
O 0.051 0.583 0.383
O 0.413 0.947 0.396
O 0.647 0.222 0.129
O 0.320 0.338 0.505
O 0.661 0.643 0.991
O 0.861 0.383 0.639
O 0.121 0.572 0.845
O 0.221 0.015 0.654
O 0.752 0.950 0.827
O 0.373 0.298 0.752
O 0.614 0.643 0.743
O 0.945 0.739 0.612
O 0.062 0.213 0.910
O 0.392 0.884 0.884
O 0.585 0.076 0.597
K 0.282 0.684 0.100
Ag 0.259 0.694 0.651
K 0.713 0.300 0.875
V 0.425 0.223 0.132
V 0.622 0.821 0.372
V 0.173 0.371 0.390
V 0.802 0.663 0.107
V 0.377 0.169 0.628
V 0.604 0.792 0.859
V 0.218 0.361 0.877
V 0.780 0.600 0.618
K 0.670 0.331 0.371
Rb 0.993 0.107 0.174
Ag 0.904 0.062 0.606
Ag 0.069 0.907 0.854
Au 0.227 0.768 0.395
Energy 19.00 meV per atom.

O13: a 7.386, b 7.422, c 11.203, α 84.3, β 83.1, γ 86.1
O 0.365 0.388 0.001
O 0.619 0.681 0.486
O 0.349 0.387 0.265
O 0.647 0.708 0.230
O 0.260 0.081 0.150
O 0.783 0.976 0.343
O 0.037 0.231 0.380
O 0.003 0.784 0.113
O 0.910 0.434 0.160
O 0.043 0.589 0.383
O 0.412 0.967 0.365
O 0.613 0.172 0.130
O 0.278 0.343 0.527
O 0.754 0.648 0.978
O 0.788 0.392 0.616
O 0.147 0.532 0.816
O 0.238 0.980 0.649
O 0.757 0.955 0.816
O 0.391 0.242 0.765
O 0.592 0.650 0.752
O 0.930 0.711 0.617
O 0.076 0.206 0.933
O 0.436 0.862 0.940
O 0.570 0.088 0.563
Ag 0.320 0.764 0.131
Ag 0.250 0.663 0.623
Rb 0.730 0.304 0.879
V 0.398 0.248 0.139
V 0.616 0.841 0.357
V 0.173 0.388 0.389
V 0.836 0.642 0.122
V 0.371 0.155 0.625
V 0.631 0.786 0.870
V 0.238 0.343 0.880
V 0.741 0.609 0.616
K 0.676 0.343 0.372
Ag 0.943 0.110 0.156
K 0.910 0.058 0.584
K 0.101 0.868 0.875
Au 0.221 0.783 0.376
Energy 20.65 meV per atom.

O14: a 7.427, b 7.382, c 11.203, α 83.1, β 84.3, γ 86.1
O 0.294 0.355 0.019
O 0.759 0.611 0.483
O 0.354 0.247 0.271
O 0.614 0.638 0.247
O 0.218 0.998 0.135
O 0.795 0.926 0.316
O 0.046 0.243 0.433
O 0.921 0.743 0.099
O 0.830 0.389 0.118
O 0.139 0.565 0.308
O 0.469 0.855 0.433
O 0.568 0.091 0.088
O 0.350 0.409 0.496
O 0.616 0.653 0.984
O 0.912 0.432 0.686
O 0.036 0.589 0.884
O 0.290 0.071 0.632
O 0.771 0.966 0.868
O 0.321 0.382 0.762
O 0.658 0.725 0.721
O 0.021 0.763 0.600
O 0.026 0.218 0.905
O 0.413 0.958 0.867
O 0.609 0.213 0.631
Ag 0.238 0.680 0.118
Ag 0.337 0.751 0.626
K 0.659 0.327 0.877
V 0.360 0.165 0.127
V 0.658 0.764 0.369
V 0.214 0.369 0.378
V 0.755 0.605 0.110
V 0.392 0.261 0.633
V 0.614 0.829 0.860
V 0.161 0.385 0.891
V 0.845 0.632 0.624
Rb 0.698 0.273 0.369
Ag 0.892 0.060 0.094
K 0.942 0.093 0.663
Au 0.219 0.780 0.873
K 0.134 0.899 0.373
Energy 20.68 meV per atom.

O15: a 7.283, b 7.454, c 11.335, α 82.2, β 81.3, γ 85.5
O 0.365 0.355 0.014
O 0.637 0.645 0.492
O 0.359 0.349 0.269
O 0.637 0.698 0.238
O 0.249 0.045 0.163
O 0.789 0.951 0.351
O 0.009 0.243 0.377
O 0.969 0.786 0.082
O 0.891 0.426 0.149
O 0.051 0.597 0.342
O 0.416 0.944 0.393
O 0.614 0.119 0.132
O 0.238 0.366 0.522
O 0.678 0.646 0.992
O 0.845 0.392 0.643
O 0.120 0.563 0.872
O 0.245 0.027 0.670
O 0.803 0.945 0.827
O 0.374 0.326 0.754
O 0.626 0.670 0.744
O 0.962 0.725 0.589
O 0.077 0.201 0.931
O 0.432 0.909 0.896
O 0.567 0.167 0.550
K 0.315 0.692 0.108
K 0.298 0.680 0.644
Rb 0.726 0.300 0.886
V 0.397 0.205 0.149
V 0.621 0.815 0.367
V 0.160 0.391 0.379
V 0.807 0.636 0.116
V 0.360 0.212 0.624
V 0.636 0.802 0.863
V 0.228 0.360 0.893
V 0.779 0.605 0.613
Ag 0.692 0.279 0.345
Ag 0.937 0.093 0.151
K 0.909 0.067 0.590
Ag 0.110 0.901 0.876
Au 0.221 0.780 0.371
Energy 22.46 meV per atom.

O16: a 7.445, b 7.299, c 11.373, α 82.2, β 81.9, γ 85.1
O 0.328 0.357 0.004
O 0.661 0.657 0.481
O 0.376 0.348 0.253
O 0.628 0.771 0.234
O 0.278 0.034 0.164
O 0.754 0.014 0.371
O 0.067 0.204 0.397
O 0.950 0.790 0.072
O 0.847 0.458 0.190
O 0.082 0.570 0.359
O 0.401 0.955 0.415
O 0.616 0.140 0.089
O 0.333 0.346 0.507
O 0.665 0.638 0.995
O 0.874 0.382 0.613
O 0.104 0.578 0.857
O 0.201 0.035 0.666
O 0.784 0.935 0.822
O 0.354 0.319 0.756
O 0.650 0.630 0.739
O 0.964 0.742 0.592
O 0.038 0.214 0.914
O 0.424 0.878 0.872
O 0.569 0.068 0.617
Rb 0.296 0.689 0.106
K 0.318 0.687 0.647
K 0.694 0.279 0.857
V 0.405 0.209 0.130
V 0.611 0.855 0.374
V 0.211 0.365 0.382
V 0.778 0.661 0.122
V 0.367 0.179 0.636
V 0.631 0.779 0.856
V 0.195 0.366 0.884
V 0.799 0.602 0.603
Ag 0.746 0.332 0.396
K 0.935 0.114 0.155
Ag 0.901 0.060 0.593
Ag 0.085 0.903 0.868
Au 0.231 0.773 0.385
Energy 24.68 meV per atom.

O17: a 7.453, b 7.518, c 11.347, α 80.2, β 81.1, γ 84.3
O 0.322 0.410 0.005
O 0.652 0.634 0.505
O 0.386 0.330 0.252
O 0.682 0.710 0.251
O 0.320 0.052 0.126
O 0.768 0.969 0.379
O 0.051 0.213 0.379
O 0.993 0.775 0.073
O 0.895 0.431 0.157
O 0.080 0.570 0.328
O 0.415 0.914 0.392
O 0.641 0.200 0.062
O 0.292 0.352 0.501
O 0.666 0.657 0.013
O 0.832 0.352 0.658
O 0.073 0.589 0.857
O 0.171 0.066 0.688
O 0.761 0.951 0.834
O 0.338 0.347 0.755
O 0.648 0.649 0.756
O 0.975 0.678 0.593
O 0.047 0.228 0.929
O 0.405 0.870 0.887
O 0.527 0.093 0.611
Ag 0.303 0.750 0.096
Rb 0.315 0.727 0.648
Ag 0.755 0.255 0.863
V 0.422 0.239 0.110
V 0.631 0.813 0.381
V 0.197 0.364 0.366
V 0.822 0.641 0.120
V 0.332 0.208 0.641
V 0.620 0.788 0.872
V 0.187 0.393 0.889
V 0.789 0.573 0.629
K 0.676 0.332 0.382
K 0.955 0.087 0.162
K 0.885 0.031 0.590
Ag 0.076 0.921 0.879
Au 0.246 0.748 0.353
Energy 24.86 meV per atom.

O18: a 7.310, b 7.439, c 11.305, α 82.9, β 82.5, γ 85.3
O 0.379 0.347 0.008
O 0.648 0.623 0.499
O 0.344 0.342 0.266
O 0.651 0.665 0.243
O 0.258 0.037 0.157
O 0.791 0.929 0.359
O 0.987 0.245 0.359
O 0.965 0.798 0.086
O 0.922 0.431 0.124
O 0.042 0.598 0.333
O 0.425 0.914 0.396
O 0.618 0.120 0.140
O 0.205 0.353 0.517
O 0.679 0.653 0.992
O 0.826 0.385 0.676
O 0.144 0.584 0.875
O 0.251 0.033 0.674
O 0.797 0.968 0.843
O 0.372 0.345 0.744
O 0.630 0.703 0.741
O 0.973 0.698 0.595
O 0.079 0.225 0.916
O 0.430 0.923 0.904
O 0.549 0.183 0.540
K 0.314 0.683 0.101
K 0.310 0.694 0.642
K 0.733 0.308 0.906
V 0.400 0.200 0.144
V 0.631 0.787 0.371
V 0.142 0.386 0.370
V 0.818 0.635 0.113
V 0.348 0.222 0.619
V 0.635 0.822 0.869
V 0.236 0.374 0.887
V 0.780 0.596 0.626
Ag 0.669 0.264 0.341
Ag 0.941 0.094 0.160
Rb 0.900 0.062 0.588
Ag 0.109 0.918 0.880
Au 0.224 0.765 0.367
Energy 24.93 meV per atom.

O19: a 7.495, b 7.538, c 11.288, α 81.8, β 80.7, γ 85.3
O 0.294 0.354 0.015
O 0.663 0.642 0.493
O 0.393 0.345 0.249
O 0.653 0.750 0.242
O 0.332 0.022 0.159
O 0.781 0.976 0.377
O 0.062 0.225 0.376
O 0.959 0.794 0.057
O 0.868 0.465 0.160
O 0.105 0.575 0.355
O 0.422 0.941 0.419
O 0.633 0.189 0.057
O 0.315 0.329 0.508
O 0.646 0.658 0.999
O 0.800 0.369 0.659
O 0.137 0.586 0.842
O 0.226 0.012 0.676
O 0.765 0.947 0.827
O 0.374 0.306 0.756
O 0.591 0.669 0.748
O 0.948 0.690 0.620
O 0.036 0.240 0.892
O 0.403 0.907 0.898
O 0.575 0.087 0.600
K 0.285 0.684 0.107
Ag 0.254 0.705 0.647
Ag 0.728 0.256 0.856
V 0.420 0.216 0.119
V 0.630 0.832 0.383
V 0.214 0.366 0.374
V 0.788 0.665 0.112
V 0.373 0.173 0.636
V 0.602 0.805 0.865
V 0.206 0.373 0.875
V 0.759 0.589 0.632
K 0.693 0.339 0.385
Rb 0.962 0.112 0.148
K 0.920 0.046 0.589
Ag 0.080 0.912 0.867
Au 0.256 0.759 0.394
Energy 27.24 meV per atom.

## Every temperature

Canonical Monte Carlo (mchammer), cooling 16 boxes of 6×6×6 cells with 1728 shared sites, for about 76 kept sweeps at each temperature. Energies are from the lowest ordering in DFT, and ± is the standard error over the boxes. Vibrations are left out. The random limit has 35.87 meV per atom (± 4.30 over refits, in its height over the lowest ordering's fitted energy), and an entropy of 0.2511 k per atom, from which the rest is integrated. The entropy's error grows on cooling, and can take it below zero
| T (K) | Energy (meV/atom) | Heat capacity (k per shared site) | Entropy (k/atom) | Free energy (meV/atom) |
| --- | --- | --- | --- | --- |
| 40000 | 34.91 ± 0.03 | 0.001 ± 0.000 | 0.2510 | −830.12 |
| 16000 | 33.44 ± 0.03 | 0.009 ± 0.000 | 0.2502 | −311.55 |
| 9000 | 31.28 ± 0.03 | 0.033 ± 0.001 | 0.2480 | −161.09 |
| 6000 | 28.80 ± 0.03 | 0.074 ± 0.004 | 0.2440 | −97.38 |
| 4000 | 24.75 ± 0.04 | 0.166 ± 0.009 | 0.2343 | −55.99 |
| 3000 | 20.85 ± 0.03 | 0.308 ± 0.020 | 0.2210 | −36.29 |
| 2400 | 17.21 ± 0.04 | 0.405 ± 0.031 | 0.2052 | −25.23 |
| 2000 | 14.09 ± 0.03 | 0.478 ± 0.021 | 0.1886 | −18.42 |
| 1880 | 13.00 ± 0.02 | 0.516 ± 0.022 | 0.1821 | −16.50 |
| 1808 | 12.35 ± 0.03 | 0.532 ± 0.026 | 0.1780 | −15.38 |
| 1736 | 11.67 ± 0.02 | 0.527 ± 0.022 | 0.1735 | −14.29 |
| 1700 | 11.31 ± 0.02 | 0.511 ± 0.013 | 0.1711 | −13.76 |
| 1663 | 11.00 ± 0.02 | 0.545 ± 0.025 | 0.1689 | −13.21 |
| 1591 | 10.29 ± 0.02 | 0.564 ± 0.020 | 0.1639 | −12.18 |
| 1519 | 9.61 ± 0.02 | 0.539 ± 0.018 | 0.1588 | −11.18 |
| 1450 | 8.95 ± 0.02 | 0.525 ± 0.017 | 0.1537 | −10.25 |
| 1374 | 8.24 ± 0.02 | 0.602 ± 0.032 | 0.1478 | −9.26 |
| 1302 | 7.51 ± 0.02 | 0.558 ± 0.021 | 0.1415 | −8.36 |
| 1229 | 6.79 ± 0.02 | 0.518 ± 0.030 | 0.1349 | −7.49 |
| 1200 | 6.54 ± 0.02 | 0.553 ± 0.029 | 0.1325 | −7.16 |
| 1157 | 6.10 ± 0.04 | 0.542 ± 0.030 | 0.1282 | −6.68 |
| 1050 | 5.13 ± 0.02 | 0.470 ± 0.039 | 0.1180 | −5.54 |
| 900 | 3.84 ± 0.03 | 0.356 ± 0.037 | 0.1024 | −4.11 |
| 780 | 2.87 ± 0.04 | 0.337 ± 0.061 | 0.0890 | −3.11 |
| 680 | 2.20 ± 0.03 | 0.172 ± 0.019 | 0.0783 | −2.39 |
| 600 | 1.72 ± 0.02 | 0.149 ± 0.020 | 0.0696 | −1.88 |
| 520 | 1.36 ± 0.02 | 0.117 ± 0.011 | 0.0621 | −1.42 |
| 450 | 1.11 ± 0.01 | 0.119 ± 0.021 | 0.0561 | −1.06 |
| 390 | 0.95 ± 0.01 | 0.123 ± 0.017 | 0.0515 | −0.78 |
| 340 | 0.79 ± 0.01 | 0.108 ± 0.008 | 0.0466 | −0.57 |
| 300 | 0.67 ± 0.01 | 0.120 ± 0.010 | 0.0422 | −0.42 |
| 260 | 0.57 ± 0.01 | 0.119 ± 0.008 | 0.0379 | −0.28 |
| 225 | 0.47 ± 0.01 | 0.114 ± 0.011 | 0.0330 | −0.17 |
| 195 | 0.39 ± 0.01 | 0.124 ± 0.019 | 0.0289 | −0.09 |
| 170 | 0.33 ± 0.01 | 0.110 ± 0.016 | 0.0247 | −0.03 |
| 145 | 0.25 ± 0.01 | 0.123 ± 0.017 | 0.0189 | 0.01 |
| 125 | 0.19 ± 0.01 | 0.114 ± 0.015 | 0.0138 | 0.04 |
| 105 | 0.14 ± 0.01 | 0.055 ± 0.010 | 0.0083 | 0.06 |
| 90 | 0.10 ± 0.01 | 0.065 ± 0.014 | 0.0045 | 0.07 |
| 75 | 0.08 ± 0.01 | 0.029 ± 0.006 | 0.0013 | 0.07 |
| 62 | 0.07 ± 0.01 | 0.016 ± 0.005 | −0.0013 | 0.07 |
| 50 | 0.06 ± 0.01 | 0.014 ± 0.006 | −0.0022 | 0.07 |
| 40 | 0.05 ± 0.01 | 0.006 ± 0.003 | −0.0045 | 0.07 |

Order of K/Rb/Ag/Au in those boxes. α is the Warren–Cowley parameter of a shell, with its number of neighbours: negative where unlike neighbours are commoner than by chance. The strongest wave's share of the occupations' variance, and the correlation beyond a quarter of the box along each axis (a root mean square), are near 0 without long-range order. Both leave out the order that comes from each element's preference for kinds of site, which the next table has, so they are also 0 in a crystal that is fully ordered in that way
| T (K) | α at 3.32 Å (0.75) | α at 3.57 Å (1.75) | α at 3.77 Å (0.5) | α at 4.03 Å (0.75) | α at 4.87 Å (0.25) | Strongest wave | Far along a | Far along b | Far along c |
| --- | --- | --- | --- | --- | --- | --- | --- | --- | --- |
| 40000 | 0.000 | 0.002 | 0.002 | 0.000 | 0.003 | 0.016 | 0.02 | 0.02 | 0.02 |
| 16000 | −0.009 | 0.002 | 0.007 | 0.004 | −0.013 | 0.016 | 0.02 | 0.02 | 0.02 |
| 9000 | −0.019 | 0.002 | 0.012 | 0.004 | −0.027 | 0.016 | 0.02 | 0.02 | 0.02 |
| 6000 | −0.038 | 0.003 | 0.019 | −0.006 | −0.057 | 0.015 | 0.02 | 0.02 | 0.02 |
| 4000 | −0.076 | −0.003 | 0.029 | −0.020 | −0.108 | 0.015 | 0.02 | 0.02 | 0.02 |
| 3000 | −0.123 | −0.013 | 0.032 | −0.049 | −0.176 | 0.014 | 0.02 | 0.02 | 0.02 |
| 2400 | −0.176 | −0.021 | 0.020 | −0.089 | −0.235 | 0.014 | 0.02 | 0.02 | 0.02 |
| 2000 | −0.221 | −0.031 | −0.001 | −0.127 | −0.286 | 0.013 | 0.02 | 0.02 | 0.02 |
| 1880 | −0.239 | −0.033 | −0.012 | −0.140 | −0.304 | 0.013 | 0.02 | 0.02 | 0.02 |
| 1808 | −0.249 | −0.035 | −0.019 | −0.152 | −0.315 | 0.013 | 0.02 | 0.02 | 0.01 |
| 1736 | −0.261 | −0.038 | −0.029 | −0.164 | −0.326 | 0.013 | 0.02 | 0.01 | 0.02 |
| 1700 | −0.268 | −0.038 | −0.034 | −0.170 | −0.331 | 0.013 | 0.02 | 0.01 | 0.01 |
| 1663 | −0.275 | −0.039 | −0.042 | −0.175 | −0.337 | 0.013 | 0.02 | 0.01 | 0.01 |
| 1591 | −0.287 | −0.041 | −0.052 | −0.187 | −0.349 | 0.012 | 0.01 | 0.01 | 0.02 |
| 1519 | −0.299 | −0.043 | −0.066 | −0.199 | −0.357 | 0.012 | 0.01 | 0.01 | 0.01 |
| 1450 | −0.311 | −0.045 | −0.077 | −0.213 | −0.368 | 0.012 | 0.01 | 0.01 | 0.01 |
| 1374 | −0.323 | −0.046 | −0.097 | −0.227 | −0.379 | 0.012 | 0.01 | 0.01 | 0.01 |
| 1302 | −0.338 | −0.046 | −0.116 | −0.243 | −0.391 | 0.011 | 0.01 | 0.01 | 0.01 |
| 1229 | −0.351 | −0.047 | −0.140 | −0.260 | −0.401 | 0.011 | 0.01 | 0.01 | 0.01 |
| 1200 | −0.356 | −0.047 | −0.150 | −0.264 | −0.404 | 0.011 | 0.01 | 0.01 | 0.01 |
| 1157 | −0.365 | −0.048 | −0.165 | −0.277 | −0.411 | 0.011 | 0.01 | 0.01 | 0.01 |
| 1050 | −0.382 | −0.048 | −0.205 | −0.301 | −0.423 | 0.010 | 0.01 | 0.01 | 0.01 |
| 900 | −0.409 | −0.048 | −0.262 | −0.340 | −0.438 | 0.009 | 0.01 | 0.01 | 0.01 |
| 780 | −0.426 | −0.047 | −0.314 | −0.375 | −0.446 | 0.008 | 0.01 | 0.01 | 0.01 |
| 680 | −0.438 | −0.046 | −0.352 | −0.399 | −0.450 | 0.008 | 0.01 | 0.01 | 0.01 |
| 600 | −0.445 | −0.045 | −0.385 | −0.417 | −0.453 | 0.007 | 0.01 | 0.01 | 0.01 |
| 520 | −0.448 | −0.043 | −0.406 | −0.431 | −0.454 | 0.007 | 0.01 | 0.01 | 0.01 |
| 450 | −0.451 | −0.042 | −0.420 | −0.439 | −0.454 | 0.007 | 0.01 | 0.01 | 0.01 |
| 390 | −0.452 | −0.042 | −0.427 | −0.442 | −0.454 | 0.006 | 0.01 | 0.01 | 0.01 |
| 340 | −0.453 | −0.041 | −0.435 | −0.446 | −0.454 | 0.006 | 0.01 | 0.01 | 0.01 |
| 300 | −0.453 | −0.041 | −0.439 | −0.448 | −0.454 | 0.006 | 0.01 | 0.01 | 0.01 |
| 260 | −0.454 | −0.041 | −0.442 | −0.449 | −0.455 | 0.005 | 0.01 | 0.01 | 0.01 |
| 225 | −0.454 | −0.041 | −0.444 | −0.451 | −0.455 | 0.005 | 0.01 | 0.01 | 0.01 |
| 195 | −0.454 | −0.041 | −0.444 | −0.451 | −0.455 | 0.004 | 0.01 | 0.01 | 0.01 |
| 170 | −0.454 | −0.040 | −0.445 | −0.451 | −0.455 | 0.003 | 0.00 | 0.00 | 0.00 |
| 145 | −0.454 | −0.040 | −0.447 | −0.451 | −0.455 | 0.003 | 0.00 | 0.00 | 0.00 |
| 125 | −0.454 | −0.040 | −0.448 | −0.452 | −0.455 | 0.002 | 0.00 | 0.00 | 0.00 |
| 105 | −0.455 | −0.040 | −0.449 | −0.452 | −0.455 | 0.001 | 0.00 | 0.00 | 0.00 |
| 90 | −0.455 | −0.040 | −0.449 | −0.453 | −0.455 | 0.001 | 0.00 | 0.00 | 0.00 |
| 75 | −0.455 | −0.040 | −0.449 | −0.453 | −0.455 | 0.001 | 0.00 | 0.00 | 0.00 |
| 62 | −0.455 | −0.040 | −0.449 | −0.453 | −0.455 | 0.000 | 0.00 | 0.00 | 0.00 |
| 50 | −0.455 | −0.040 | −0.449 | −0.453 | −0.455 | 0.000 | 0.00 | 0.00 | 0.00 |
| 40 | −0.455 | −0.040 | −0.449 | −0.453 | −0.455 | 0.000 | 0.00 | 0.00 | 0.00 |

The three sizes side by side, as 4×4×2 / 6×4×4 / 6×6×6 cells, with about 2667 / 304 / 76 kept sweeps at each temperature. A larger box whose energy stays above a smaller one's may have fallen out of equilibrium, and its entropy is then too high
| T (K) | Energy (meV/atom) | Heat capacity (k per shared site) | Strongest wave of K/Rb/Ag/Au |
| --- | --- | --- | --- |
| 40000 | 34.94 / 34.97 / 34.91 | 0.00 / 0.00 / 0.00 | 0.09 / 0.03 / 0.02 |
| 16000 | 33.46 / 33.40 / 33.44 | 0.01 / 0.01 / 0.01 | 0.09 / 0.03 / 0.02 |
| 9000 | 31.32 / 31.30 / 31.28 | 0.03 / 0.03 / 0.03 | 0.09 / 0.03 / 0.02 |
| 6000 | 28.77 / 28.75 / 28.80 | 0.07 / 0.07 / 0.07 | 0.09 / 0.03 / 0.02 |
| 4000 | 24.75 / 24.79 / 24.75 | 0.17 / 0.18 / 0.17 | 0.08 / 0.03 / 0.02 |
| 3000 | 20.83 / 20.85 / 20.85 | 0.30 / 0.29 / 0.31 | 0.08 / 0.03 / 0.01 |
| 2400 | 17.16 / 17.20 / 17.21 | 0.43 / 0.37 / 0.41 | 0.08 / 0.03 / 0.01 |
| 2000 | 13.92 / 14.02 / 14.09 | 0.51 / 0.50 / 0.48 | 0.07 / 0.03 / 0.01 |
| 1880 | 12.94 / 12.96 / 13.00 | 0.52 / 0.52 / 0.52 | 0.07 / 0.03 / 0.01 |
| 1808 | 12.30 / 12.35 / 12.35 | 0.53 / 0.57 / 0.53 | 0.07 / 0.03 / 0.01 |
| 1736 | 11.54 / 11.63 / 11.67 | 0.54 / 0.52 / 0.53 | 0.07 / 0.03 / 0.01 |
| 1700 | 11.28 / 11.34 / 11.31 | 0.56 / 0.54 / 0.51 | 0.07 / 0.03 / 0.01 |
| 1663 | 10.92 / 10.99 / 11.00 | 0.53 / 0.55 / 0.54 | 0.07 / 0.03 / 0.01 |
| 1591 | 10.21 / 10.30 / 10.29 | 0.54 / 0.57 / 0.56 | 0.07 / 0.03 / 0.01 |
| 1519 | 9.51 / 9.60 / 9.61 | 0.56 / 0.53 / 0.54 | 0.07 / 0.03 / 0.01 |
| 1450 | 8.87 / 8.91 / 8.95 | 0.56 / 0.55 / 0.52 | 0.06 / 0.02 / 0.01 |
| 1374 | 8.14 / 8.19 / 8.24 | 0.58 / 0.57 / 0.60 | 0.06 / 0.02 / 0.01 |
| 1302 | 7.44 / 7.52 / 7.51 | 0.58 / 0.56 / 0.56 | 0.06 / 0.02 / 0.01 |
| 1229 | 6.69 / 6.79 / 6.79 | 0.56 / 0.56 / 0.52 | 0.06 / 0.02 / 0.01 |
| 1200 | 6.43 / 6.52 / 6.54 | 0.54 / 0.56 / 0.55 | 0.06 / 0.02 / 0.01 |
| 1157 | 6.01 / 6.09 / 6.10 | 0.55 / 0.53 / 0.54 | 0.06 / 0.02 / 0.01 |
| 1050 | 5.03 / 5.13 / 5.13 | 0.55 / 0.49 / 0.47 | 0.05 / 0.02 / 0.01 |
| 900 | 3.66 / 3.77 / 3.84 | 0.48 / 0.50 / 0.36 | 0.05 / 0.02 / 0.01 |
| 780 | 2.65 / 2.67 / 2.87 | 0.47 / 0.35 / 0.34 | 0.04 / 0.02 / 0.01 |
| 680 | 1.97 / 2.09 / 2.20 | 0.34 / 0.24 / 0.17 | 0.04 / 0.02 / 0.01 |
| 600 | 1.46 / 1.59 / 1.72 | 0.34 / 0.18 / 0.15 | 0.04 / 0.01 / 0.01 |
| 520 | 1.03 / 1.27 / 1.36 | 0.23 / 0.17 / 0.12 | 0.03 / 0.01 / 0.01 |
| 450 | 0.79 / 0.98 / 1.11 | 0.13 / 0.12 / 0.12 | 0.03 / 0.01 / 0.01 |
| 390 | 0.69 / 0.79 / 0.95 | 0.13 / 0.09 / 0.12 | 0.03 / 0.01 / 0.01 |
| 340 | 0.59 / 0.67 / 0.79 | 0.10 / 0.10 / 0.11 | 0.03 / 0.01 / 0.01 |
| 300 | 0.53 / 0.57 / 0.67 | 0.11 / 0.12 / 0.12 | 0.03 / 0.01 / 0.01 |
| 260 | 0.44 / 0.47 / 0.57 | 0.12 / 0.13 / 0.12 | 0.02 / 0.01 / 0.01 |
| 225 | 0.37 / 0.40 / 0.47 | 0.13 / 0.14 / 0.11 | 0.02 / 0.01 / 0.00 |
| 195 | 0.30 / 0.32 / 0.39 | 0.14 / 0.14 / 0.12 | 0.02 / 0.01 / 0.00 |
| 170 | 0.23 / 0.26 / 0.33 | 0.15 / 0.16 / 0.11 | 0.01 / 0.01 / 0.00 |
| 145 | 0.17 / 0.19 / 0.25 | 0.16 / 0.11 / 0.12 | 0.01 / 0.00 / 0.00 |
| 125 | 0.12 / 0.14 / 0.19 | 0.15 / 0.16 / 0.11 | 0.01 / 0.00 / 0.00 |
| 105 | 0.06 / 0.09 / 0.14 | 0.12 / 0.10 / 0.05 | 0.00 / 0.00 / 0.00 |
| 90 | 0.03 / 0.06 / 0.10 | 0.11 / 0.07 / 0.07 | 0.00 / 0.00 / 0.00 |
| 75 | 0.01 / 0.04 / 0.08 | 0.05 / 0.03 / 0.03 | 0.00 / 0.00 / 0.00 |
| 62 | 0.00 / 0.03 / 0.07 | 0.01 / 0.03 / 0.02 | 0.00 / 0.00 / 0.00 |
| 50 | 0.00 / 0.02 / 0.06 | 0.00 / 0.01 / 0.01 | 0.00 / 0.00 / 0.00 |
| 40 | 0.00 / 0.02 / 0.05 | 0.00 / 0.00 / 0.01 | 0.00 / 0.00 / 0.00 |

Further known sources of error: the form of the fit or interpolation.
